# Thermal expansion and heat capacity: CsRbTlCoCl6, polymorph S432

The nominal charges in CsRbTlCoCl6 are Cs +1, Rb +1, Tl +1, Co +3 and Cl -1.

Thermal expansion and heat capacity of polymorph S432, from harmonic phonons in the learned potential
| At 300 K | Value | Error bar | The bar covers |
| --- | --- | --- | --- |
| Volume expansion, first order (10⁻⁶/K) | 96.4 | ±0.1 | supercell, mesh and strain |
| Grüneisen parameter, αBV/Cv | 1.23 | ±0.01 | supercell, mesh and strain |
| Cp (J/(K mol of atoms)) | 24.81 | ±0.05 | supercell, mesh and strain; the expansion's bar |
| Vibrational entropy (J/(K mol of atoms)) | 45.08 | ±0.01 | supercell, mesh and strain |
| Static bulk modulus (GPa) | 16.8 | ±0.1 | supercell, mesh and strain |
| Cp (J/(g K)) | 0.357 | ±0.001 | supercell, mesh and strain; the expansion's bar |
| Debye temperature of the hot limit, from the mean square frequency (K) | 278 | not calculated | nothing |

Linear expansion of S432 at 300 K, to first order (10⁻⁶/K)
| Run | Along a | Along b | Along c | Least principal value | Middle | Greatest |
| --- | --- | --- | --- | --- | --- | --- |
| Main | 52.2 | 31.5 | 11.0 | 5.6 | 31.6 | 59.2 |
| Repeated with other settings | 48.2 | 41.6 | 14.2 | 13.8 | 32.9 | 49.6 |

Against temperature
| T (K) | Volume expansion, first order (10⁻⁶/K) | Volume expansion, quasi-harmonic over volume (10⁻⁶/K) | Cp, first order (J/(g K)) | Bulk modulus, quasi-harmonic over volume (GPa) |
| --- | --- | --- | --- | --- |
| 100 | 82.3 | none | 0.274 | none |
| 200 | 93.6 | none | 0.337 | none |
| 300 | 96.4 | none | 0.357 | none |
| 400 | 97.5 | none | 0.368 | none |

Sources of the error bar on the first-order volume expansion of S432, added in quadrature
| Source | Arithmetic | Change (10⁻⁶/K) |
| --- | --- | --- |
| supercell, mesh and strain | 96.30 − 96.38 | −0.08 |

Limits and warnings
No bar covers anharmonicity beyond the quasi-harmonic level or the functional's error.
For S432 the route over volume gave too little to compare with, so the expansion's bar lacks the two theories' difference, which may be its largest part.
With the force constants interpolated between the supercell's own wave vectors, S432 has imaginary modes down to 0.24i THz, which are left out of any sum that meets them. At q = (1/2, 0, 0) in the conventional cell's reciprocal axes, interpolation gives 0.24i THz, and a supercell that holds that wave vector gives 0.26i THz. So the potential has a weak instability there, and values that hang on the lowest modes are unsure.
The potential has no spins, so magnetic order, its heat capacity and its coupling to the lattice are left out.
In S432 53% of the rms force at 300 K isn't harmonic, so its values at that temperature and above are rough.
For Rb in S432 41% of the rms force isn't harmonic at 100 K, so that element's motion is rough from there.
No separate long-range electric term is added to the phonons, so the splitting of longitudinal from transverse optical modes is missing at Γ and rough near it.
Values above room temperature assume that the phase survives.

Wall time and hardware
The relaxation and the phonons at rest, under strain and at each volume, with their tests, in the learned potential, for S432 (40 atoms in the cell): 159 s on one H100 and 20 CPU cores, both shared with up to five other calculations.
